# More states and competing phases in DFT: KV12Ag2Au9O36

DFT here is VASP in r²SCAN+rVV10.

S340, as DFT relaxed it:
P1; a 8.968, b 9.327, c 10.369, α 98.3, β 91.8, γ 118.1
K 0.235 0.174 0.432
V 0.586 0.183 0.218
V 0.382 0.791 0.814
V 0.494 0.450 0.243
V 0.164 0.866 0.084
V 0.955 0.894 0.856
V 0.733 0.466 0.474
V 0.782 0.123 0.936
V 0.543 0.552 0.747
V 0.290 0.542 0.534
V 0.063 0.150 0.133
V 0.155 0.792 0.584
V 0.870 0.219 0.416
Ag 0.444 0.812 0.327
Ag 0.786 0.505 0.004
Au 0.231 0.467 0.967
Au 0.008 0.540 0.232
Au 0.664 0.793 0.099
Au 0.544 0.106 0.609
Au 0.353 0.219 0.905
Au 0.988 0.462 0.779
Au 0.115 0.230 0.723
Au 0.886 0.778 0.286
Au 0.672 0.874 0.560
O 0.194 0.729 0.161
O 0.487 0.607 0.179
O 0.825 0.370 0.318
O 0.849 0.974 0.020
O 0.247 0.695 0.471
O 0.635 0.065 0.305
O 0.422 0.637 0.874
O 0.034 0.277 0.035
O 0.273 0.287 0.196
O 0.297 0.843 0.936
O 0.389 0.047 0.148
O 0.377 0.497 0.409
O 0.534 0.410 0.836
O 0.808 0.280 0.855
O 0.153 0.047 0.981
O 0.185 0.634 0.702
O 0.586 0.377 0.129
O 0.981 0.750 0.972
O 0.737 0.278 0.529
O 0.356 0.930 0.688
O 0.601 0.957 0.848
O 0.617 0.486 0.598
O 0.737 0.722 0.810
O 0.704 0.171 0.074
O 0.849 0.060 0.488
O 0.120 0.902 0.493
O 0.488 0.702 0.645
O 0.526 0.296 0.350
O 0.925 0.054 0.804
O 0.310 0.410 0.650
O 0.077 0.957 0.202
O 0.699 0.595 0.365
O 0.933 0.606 0.537
O 0.960 0.166 0.264
O 0.067 0.374 0.488
O 0.047 0.848 0.736
K has 7 O at 2.44–2.92 Å (uncounted ones from 2.95); V has 5 or 6 O at 1.61–2.18 Å (uncounted ones from 2.25); Ag has 4 O at 2.21–2.52 Å; Au has 2 O at 1.98–2.09 Å.

The relaxation of S340 on the coarser k-mesh, printed by the script:
step   energy/eV  volume/Å³  force/(eV/Å)  pressure/GPa  cycles
   1  -996.35912    764.749        0.6612        -0.411      26
   2  -996.53607    759.191        0.5171        -0.231      15
   3  -996.58777    755.411        0.3106         0.109      15
   4  -996.59694    751.478        0.2676         0.421      15
   5  -996.62672    751.906        0.1845         0.165      15
   6  -996.63226    753.401        0.1359        -0.089      14
   7  -996.63757    753.213        0.0554        -0.053      15
   8  -996.63801    752.401        0.0498         0.062      15
   9  -996.63853    752.513        0.0367         0.106      17

VASP's OSZICAR for S340, on the final 3×3×3 k-mesh:
       N       E                     dE             d eps       ncg     rms          rms(c)
DAV:   1    -0.100736521378E+04   -0.10074E+04   -0.36922E+01 18150   0.642E+01    0.220E+01
DAV:   2    -0.101092103289E+04   -0.35558E+01   -0.45046E+01 17850   0.813E+01    0.449E+01
DAV:   3    -0.997267387225E+03    0.13654E+02   -0.43894E+01 18030   0.789E+01    0.868E+00
DAV:   4    -0.997064292943E+03    0.20309E+00   -0.31224E+00 19500   0.110E+01    0.768E+00
DAV:   5    -0.996788683651E+03    0.27561E+00   -0.52331E-01 18600   0.577E+00    0.608E+00
DAV:   6    -0.996709636269E+03    0.79047E-01   -0.58671E-01 18630   0.948E+00    0.373E+00
DAV:   7    -0.996701602213E+03    0.80341E-02   -0.31387E-01 19680   0.423E+00    0.258E+00
DAV:   8    -0.996675673540E+03    0.25929E-01   -0.92304E-02 18480   0.309E+00    0.185E+00
DAV:   9    -0.996643133165E+03    0.32540E-01   -0.44244E-02 18375   0.245E+00    0.868E-01
DAV:  10    -0.996637827404E+03    0.53058E-02   -0.28054E-02 19350   0.148E+00    0.301E-01
DAV:  11    -0.996638416222E+03   -0.58882E-03   -0.83245E-03 19155   0.797E-01    0.220E-01
DAV:  12    -0.996638128691E+03    0.28753E-03   -0.15468E-03 18555   0.455E-01    0.109E-01
DAV:  13    -0.996638029553E+03    0.99138E-04   -0.63905E-04 16440   0.296E-01    0.531E-02
DAV:  14    -0.996638043009E+03   -0.13456E-04   -0.24094E-04 15570   0.114E-01    0.481E-02
DAV:  15    -0.996638024658E+03    0.18351E-04   -0.27844E-05  8220   0.761E-02    0.241E-02
DAV:  16    -0.996638020107E+03    0.45510E-05   -0.15507E-05  7560   0.491E-02
   1 F= -.99663802E+03 E0= -.99663802E+03  d E =-.163145E-21

S440, as DFT relaxed it:
P1; a 8.981, b 9.254, c 10.461, α 98.7, β 91.9, γ 118.1
K 0.238 0.175 0.432
V 0.585 0.180 0.222
V 0.391 0.807 0.810
V 0.501 0.459 0.249
V 0.164 0.860 0.079
V 0.952 0.896 0.858
V 0.728 0.458 0.481
V 0.791 0.133 0.945
V 0.535 0.559 0.757
V 0.299 0.551 0.534
V 0.069 0.150 0.135
V 0.143 0.792 0.589
V 0.883 0.220 0.415
Ag 0.246 0.499 0.996
Ag 0.777 0.517 0.015
Au 0.441 0.872 0.379
Au 0.005 0.530 0.229
Au 0.665 0.790 0.098
Au 0.552 0.114 0.617
Au 0.353 0.227 0.913
Au 0.005 0.471 0.787
Au 0.125 0.242 0.731
Au 0.886 0.772 0.284
Au 0.689 0.882 0.567
O 0.180 0.708 0.142
O 0.484 0.604 0.174
O 0.826 0.364 0.320
O 0.850 0.971 0.020
O 0.255 0.705 0.471
O 0.634 0.054 0.306
O 0.434 0.649 0.870
O 0.034 0.276 0.046
O 0.276 0.288 0.203
O 0.304 0.851 0.934
O 0.390 0.042 0.152
O 0.385 0.502 0.411
O 0.534 0.416 0.841
O 0.826 0.300 0.873
O 0.156 0.051 0.987
O 0.193 0.637 0.701
O 0.584 0.371 0.136
O 0.981 0.747 0.965
O 0.744 0.280 0.532
O 0.359 0.936 0.690
O 0.611 0.971 0.847
O 0.623 0.490 0.600
O 0.742 0.728 0.805
O 0.704 0.168 0.080
O 0.865 0.067 0.494
O 0.119 0.907 0.500
O 0.495 0.710 0.645
O 0.530 0.293 0.356
O 0.936 0.067 0.812
O 0.318 0.414 0.650
O 0.079 0.947 0.201
O 0.700 0.595 0.367
O 0.938 0.607 0.538
O 0.961 0.157 0.268
O 0.075 0.381 0.488
O 0.054 0.856 0.739
K has 8 O at 2.42–2.90 Å; V has 5 or 6 O at 1.60–2.18 Å (uncounted ones from 2.24); Ag has 4 O at 2.20–2.58 Å; Au has 2 O at 1.98–2.06 Å.

The relaxation of S440 on the coarser k-mesh, printed by the script:
step   energy/eV  volume/Å³  force/(eV/Å)  pressure/GPa  cycles
   1  -996.42838    762.784        0.7018        -0.382      18
   2  -996.44472    749.858        0.8851         0.792      14
   3  -996.59527    749.062        0.4567         0.744      14
   4  -996.63875    754.261        0.2645         -0.12      14
   5  -996.65817    753.877        0.2233        -0.155      13
   6  -996.64234    749.114        0.3276         0.421      14
   7  -996.67007    751.446        0.1019          0.08      14
   8  -996.67263    751.447        0.0763         0.077      14
   9  -996.67448    751.582        0.0634          0.06      14
  10  -996.67574    751.888        0.0552         0.034      17
  11  -996.67619    752.329        0.0448        -0.001      17
  12  -996.67782    753.067        0.0404        -0.064      14
  13  -996.67857    752.568        0.0384        -0.015      17

VASP's OSZICAR for S440, on the final 3×3×3 k-mesh:
       N       E                     dE             d eps       ncg     rms          rms(c)
DAV:   1    -0.100374491924E+04   -0.10037E+04   -0.27887E+01 18540   0.510E+01    0.187E+01
DAV:   2    -0.100871234453E+04   -0.49674E+01   -0.41336E+01 18060   0.727E+01    0.428E+01
DAV:   3    -0.996953542290E+03    0.11759E+02   -0.39751E+01 17850   0.664E+01    0.908E+00
DAV:   4    -0.997069112705E+03   -0.11557E+00   -0.23276E+00 19245   0.844E+00    0.828E+00
DAV:   5    -0.996907657107E+03    0.16146E+00   -0.26083E-01 19140   0.381E+00    0.727E+00
DAV:   6    -0.996805098474E+03    0.10256E+00   -0.81755E-01 17760   0.120E+01    0.538E+00
DAV:   7    -0.996975223880E+03   -0.17013E+00   -0.68794E-01 19350   0.567E+00    0.589E+00
DAV:   8    -0.996922705468E+03    0.52518E-01   -0.11892E-01 19500   0.273E+00    0.511E+00
DAV:   9    -0.996739390264E+03    0.18332E+00   -0.16315E-01 16875   0.459E+00    0.286E+00
DAV:  10    -0.996689895773E+03    0.49494E-01   -0.11393E-01 19320   0.255E+00    0.127E+00
DAV:  11    -0.996681470024E+03    0.84257E-02   -0.29046E-02 19410   0.147E+00    0.588E-01
DAV:  12    -0.996680052739E+03    0.14173E-02   -0.93598E-03 19410   0.841E-01    0.329E-01
DAV:  13    -0.996679834975E+03    0.21776E-03   -0.33053E-03 19035   0.455E-01    0.178E-01
DAV:  14    -0.996679928925E+03   -0.93950E-04   -0.89871E-04 19590   0.224E-01    0.108E-01
DAV:  15    -0.996679940947E+03   -0.12023E-04   -0.25716E-04 16365   0.162E-01    0.659E-02
DAV:  16    -0.996679941892E+03   -0.94433E-06   -0.46176E-05  8655   0.855E-02
   1 F= -.99667994E+03 E0= -.99667994E+03  d E =-.543818E-31

S547, as DFT relaxed it:
P1; a 8.982, b 9.188, c 10.515, α 99.1, β 91.5, γ 118.0
K 0.769 0.832 0.580
V 0.608 0.216 0.186
V 0.422 0.822 0.782
V 0.460 0.465 0.270
V 0.214 0.871 0.059
V 0.939 0.858 0.869
V 0.708 0.458 0.466
V 0.840 0.148 0.935
V 0.512 0.548 0.752
V 0.252 0.529 0.537
V 0.058 0.115 0.147
V 0.127 0.788 0.584
V 0.834 0.192 0.401
Ag 0.237 0.492 0.991
Ag 0.304 0.120 0.422
Au 0.439 0.881 0.382
Au 0.008 0.537 0.223
Au 0.653 0.788 0.100
Au 0.772 0.542 0.037
Au 0.553 0.126 0.619
Au 0.336 0.212 0.904
Au 0.997 0.468 0.774
Au 0.111 0.221 0.719
Au 0.889 0.779 0.283
O 0.186 0.710 0.136
O 0.474 0.608 0.180
O 0.811 0.368 0.304
O 0.852 0.959 0.023
O 0.251 0.721 0.472
O 0.633 0.058 0.307
O 0.419 0.631 0.863
O 0.028 0.266 0.039
O 0.268 0.284 0.194
O 0.298 0.833 0.924
O 0.396 0.044 0.152
O 0.378 0.518 0.408
O 0.508 0.394 0.822
O 0.828 0.292 0.861
O 0.153 0.033 0.985
O 0.178 0.631 0.683
O 0.582 0.372 0.126
O 0.970 0.730 0.969
O 0.737 0.291 0.526
O 0.365 0.946 0.696
O 0.613 0.962 0.852
O 0.613 0.499 0.588
O 0.730 0.712 0.805
O 0.703 0.159 0.069
O 0.872 0.083 0.489
O 0.128 0.941 0.519
O 0.475 0.709 0.650
O 0.515 0.305 0.349
O 0.927 0.050 0.810
O 0.295 0.399 0.634
O 0.081 0.953 0.204
O 0.692 0.601 0.357
O 0.927 0.623 0.521
O 0.954 0.160 0.263
O 0.059 0.391 0.469
O 0.044 0.839 0.743
K has 7 O at 2.41–2.89 Å (uncounted ones from 2.94); V has 5 or 6 O at 1.60–2.19 Å (uncounted ones from 2.19); Ag has 2 or 4 O at 2.10–2.57 Å; Au has 2 O at 2.00–2.07 Å.

The relaxation of S547 on the coarser k-mesh, printed by the script:
step   energy/eV  volume/Å³  force/(eV/Å)  pressure/GPa  cycles
   1  -996.16697    762.337        0.7269        -0.406      15
   2  -996.18053    749.374        0.8772         0.795      14
   3  -996.35381    748.242        0.3853         0.774      14
   4  -996.39381    753.592        0.2923        -0.128      15
   5  -996.40223    751.242        0.2551         0.032      15
   6  -996.41375    750.496        0.1664         0.025      14
   7  -996.42054      750.7        0.0605        -0.005      13
   8  -996.42314    750.659        0.0632         0.041      17
   9  -996.42441    751.184        0.0678         0.008      14
  10  -996.42548    751.278        0.0443         0.033      16
  11  -996.42685    751.818        0.0514        -0.045      17
  12  -996.42735     751.65        0.0622         -0.03      17
  13  -996.42866    751.265        0.0789        -0.025      14
  14  -996.42549    749.501        0.2494         0.282      13
  15  -996.43043    750.417        0.0844         0.079      13
  16  -996.40347    749.028        0.6378          0.51      13
  17  -996.43309    750.589        0.0899         0.095      13
  18   -996.4063    752.256        0.4764         0.094      14
  19  -996.43571    751.242        0.0756         0.028      14
  20  -996.43518    752.875        0.2043        -0.034      14
  21  -996.43889    751.711        0.0598        -0.044      15
  22  -996.42707    751.743        0.4265          0.21      14
  23  -996.43963     751.67        0.0432        -0.004      14
  24  -996.42699    751.655         0.363          0.23      14
  25  -996.44061    751.663        0.0279         0.027      14

VASP's OSZICAR for S547, on the final 3×3×3 k-mesh:
       N       E                     dE             d eps       ncg     rms          rms(c)
DAV:   1    -0.100424476486E+04   -0.10042E+04   -0.28232E+01 18675   0.569E+01    0.191E+01
DAV:   2    -0.100844554779E+04   -0.42008E+01   -0.37466E+01 18420   0.734E+01    0.423E+01
DAV:   3    -0.996721568625E+03    0.11724E+02   -0.37618E+01 17895   0.686E+01    0.868E+00
DAV:   4    -0.996774626425E+03   -0.53058E-01   -0.26345E+00 19470   0.952E+00    0.778E+00
DAV:   5    -0.996580302309E+03    0.19432E+00   -0.39791E-01 18690   0.571E+00    0.642E+00
DAV:   6    -0.996552414157E+03    0.27888E-01   -0.64959E-01 17775   0.102E+01    0.473E+00
DAV:   7    -0.996656905782E+03   -0.10449E+00   -0.45071E-01 19425   0.528E+00    0.478E+00
DAV:   8    -0.996553240940E+03    0.10366E+00   -0.17645E-01 18495   0.406E+00    0.340E+00
DAV:   9    -0.996455807305E+03    0.97434E-01   -0.12655E-01 18675   0.382E+00    0.153E+00
DAV:  10    -0.996444523834E+03    0.11283E-01   -0.42008E-02 18795   0.168E+00    0.883E-01
DAV:  11    -0.996441906936E+03    0.26169E-02   -0.14586E-02 19515   0.109E+00    0.457E-01
DAV:  12    -0.996440673350E+03    0.12336E-02   -0.57809E-03 18270   0.719E-01    0.172E-01
DAV:  13    -0.996440696111E+03   -0.22760E-04   -0.17098E-03 19095   0.287E-01    0.100E-01
DAV:  14    -0.996440709308E+03   -0.13197E-04   -0.39450E-04 16770   0.142E-01    0.698E-02
DAV:  15    -0.996440702706E+03    0.66023E-05   -0.12205E-04 11730   0.127E-01
   1 F= -.99644070E+03 E0= -.99644070E+03  d E =-.217406E-14

S612, as DFT relaxed it:
P1; a 8.960, b 9.311, c 10.390, α 98.4, β 92.0, γ 118.0
K 0.239 0.175 0.434
V 0.594 0.184 0.214
V 0.385 0.795 0.810
V 0.488 0.449 0.243
V 0.172 0.870 0.089
V 0.950 0.888 0.856
V 0.726 0.463 0.475
V 0.786 0.127 0.933
V 0.535 0.551 0.751
V 0.291 0.544 0.532
V 0.058 0.146 0.130
V 0.147 0.788 0.583
V 0.872 0.220 0.416
Ag 0.443 0.820 0.334
Ag 0.238 0.495 0.992
Au 0.014 0.540 0.234
Au 0.659 0.794 0.103
Au 0.789 0.553 0.041
Au 0.541 0.102 0.604
Au 0.348 0.219 0.909
Au 0.997 0.465 0.782
Au 0.118 0.235 0.730
Au 0.884 0.781 0.294
Au 0.674 0.874 0.558
O 0.200 0.727 0.158
O 0.475 0.604 0.177
O 0.827 0.369 0.317
O 0.846 0.970 0.022
O 0.243 0.692 0.469
O 0.638 0.064 0.299
O 0.431 0.644 0.868
O 0.030 0.272 0.039
O 0.276 0.284 0.193
O 0.300 0.843 0.934
O 0.392 0.047 0.146
O 0.373 0.494 0.407
O 0.525 0.408 0.837
O 0.818 0.283 0.855
O 0.151 0.043 0.984
O 0.187 0.634 0.701
O 0.591 0.385 0.125
O 0.982 0.743 0.970
O 0.733 0.275 0.526
O 0.354 0.929 0.684
O 0.604 0.963 0.844
O 0.613 0.481 0.597
O 0.739 0.720 0.807
O 0.705 0.174 0.072
O 0.851 0.061 0.489
O 0.115 0.900 0.492
O 0.489 0.703 0.640
O 0.528 0.296 0.345
O 0.929 0.056 0.808
O 0.309 0.411 0.651
O 0.079 0.951 0.205
O 0.693 0.594 0.367
O 0.930 0.604 0.538
O 0.964 0.165 0.267
O 0.066 0.374 0.490
O 0.049 0.849 0.736
K has 8 O at 2.45–2.94 Å; V has 5 or 6 O at 1.61–2.17 Å (uncounted ones from 2.20); Ag has 3 or 4 O at 2.18–2.53 Å; Au has 2 O at 1.98–2.08 Å.

The relaxation of S612 on the coarser k-mesh, printed by the script:
step   energy/eV  volume/Å³  force/(eV/Å)  pressure/GPa  cycles
   1  -996.37545    760.734         0.664        -0.356      16
   2     -996.38    747.815        0.8102         0.843      14
   3  -996.51526    748.257        0.4974          0.74      14
   4  -996.57305    754.229        0.2329        -0.118      14
   5  -996.60341    753.554        0.1632        -0.123      15
   6  -996.60135     749.43        0.1609         0.307      15
   7  -996.61284    751.129        0.0941         0.058      15
   8  -996.61524    752.106        0.0929         0.005      15
   9  -996.61828    751.911        0.0611         0.093      14
  10  -996.61872    752.204        0.0253         0.008      16

VASP's OSZICAR for S612, on the final 3×3×3 k-mesh:
       N       E                     dE             d eps       ncg     rms          rms(c)
DAV:   1    -0.999700995703E+03   -0.99970E+03   -0.19166E+01 17680   0.346E+01    0.161E+01
DAV:   2    -0.100362225488E+04   -0.39213E+01   -0.25775E+01 18640   0.552E+01    0.335E+01
DAV:   3    -0.996630475939E+03    0.69918E+01   -0.20423E+01 17970   0.456E+01    0.777E+00
DAV:   4    -0.996797261662E+03   -0.16679E+00   -0.14277E+00 18820   0.127E+01    0.687E+00
DAV:   5    -0.996676463213E+03    0.12080E+00   -0.77380E-01 19030   0.102E+01    0.425E+00
DAV:   6    -0.996712343959E+03   -0.35881E-01   -0.26267E-01 18630   0.567E+00    0.264E+00
DAV:   7    -0.996647171586E+03    0.65172E-01   -0.12414E-01 18050   0.465E+00    0.150E+00
DAV:   8    -0.996617336588E+03    0.29835E-01   -0.76784E-02 18210   0.268E+00    0.374E-01
DAV:   9    -0.996618836969E+03   -0.15004E-02   -0.23207E-02 19450   0.107E+00    0.296E-01
DAV:  10    -0.996618889537E+03   -0.52568E-04   -0.39290E-03 18330   0.595E-01    0.231E-01
DAV:  11    -0.996618855591E+03    0.33946E-04   -0.75215E-04 18030   0.206E-01    0.182E-01
DAV:  12    -0.996618824161E+03    0.31430E-04   -0.69572E-04 17530   0.210E-01    0.708E-02
DAV:  13    -0.996618798661E+03    0.25501E-04   -0.11492E-04 10770   0.162E-01    0.460E-02
DAV:  14    -0.996618784770E+03    0.13891E-04   -0.36230E-05  7990   0.920E-02
   1 F= -.99661878E+03 E0= -.99661878E+03  d E =-.317964E-19

S590, as DFT relaxed it:
P-1; a 8.249, b 8.518, c 13.613, α 107.6, β 92.7, γ 99.3
K 1d 0.500 0.000 0.000
V 2i 0.918 0.011 0.662
V 2i 0.748 0.655 0.343
V 2i 0.479 0.464 0.163
V 2i 0.186 0.206 0.837
V 2i 0.598 0.667 0.655
V 2i 0.137 0.141 0.162
Ag 2i 0.894 0.337 0.453
Au 2i 0.704 0.265 0.755
Au 2i 0.632 0.152 0.509
Au 1c 0.000 0.500 0.000
Au 2i 0.054 0.600 0.741
Au 2i 0.606 0.056 0.267
O 2i 0.765 0.110 0.623
O 2i 0.646 0.424 0.880
O 2i 0.087 0.203 0.703
O 2i 0.682 0.789 0.435
O 2i 0.668 0.639 0.205
O 2i 0.135 0.325 0.946
O 2i 0.106 0.439 0.608
O 2i 0.008 0.757 0.871
O 2i 0.429 0.531 0.695
O 2i 0.009 0.110 0.434
O 2i 0.675 0.545 0.563
O 2i 0.233 0.140 0.298
O 2i 0.671 0.905 0.139
O 2i 0.533 0.216 0.392
O 2i 0.992 0.978 0.203
O 2i 0.467 0.669 0.934
O 2i 0.200 0.029 0.060
O 2i 0.687 0.669 0.788
K has 6 O at 2.65–2.70 Å; V has 5 O at 1.59–2.03 Å, not counting any longer bonds; Ag has 3 O at 2.23–2.51 Å; Au has 2 O at 1.97–2.02 Å; Ag–Au contacts of 2.74 Å.

The relaxation of S590 on the coarser k-mesh, printed by the script:
step   energy/eV  volume/Å³  force/(eV/Å)  pressure/GPa  cycles
   1   -994.9755    913.598        0.4569        -0.463      29
   2  -994.99194    896.356        0.4825        -0.072      15
   3  -995.04029    887.141        0.1118         0.459      14
   4  -995.05432    902.267        0.1515        -0.181      17
   5  -995.06778    895.795        0.0833         0.046      14
   6  -995.05551    897.464        0.0639        -0.055      13
   7  -995.07186    894.935        0.0263         0.097      14

VASP's OSZICAR for S590, on the final 3×3×2 k-mesh:
       N       E                     dE             d eps       ncg     rms          rms(c)
DAV:   1    -0.100055617992E+04   -0.10006E+04   -0.22838E+01 13700   0.514E+01    0.157E+01
DAV:   2    -0.100126147813E+04   -0.70530E+00   -0.20364E+01 13000   0.662E+01    0.258E+01
DAV:   3    -0.995054870793E+03    0.62066E+01   -0.58176E+00 12560   0.448E+01    0.768E+00
DAV:   4    -0.995162830158E+03   -0.10796E+00   -0.16662E+00 13850   0.735E+00    0.823E+00
DAV:   5    -0.995175126937E+03   -0.12297E-01   -0.15789E-01 14340   0.213E+00    0.836E+00
DAV:   6    -0.995223713541E+03   -0.48587E-01   -0.54245E-02 13400   0.206E+00    0.943E+00
DAV:   7    -0.995192107491E+03    0.31606E-01   -0.15928E-01 13190   0.379E+00    0.578E+00
DAV:   8    -0.995106947247E+03    0.85160E-01   -0.13815E+00 12710   0.124E+01    0.137E+01
DAV:   9    -0.995274036723E+03   -0.16709E+00   -0.41245E-01 13630   0.382E+00    0.112E+01
DAV:  10    -0.995277259479E+03   -0.32228E-02   -0.35047E-02 13800   0.133E+00    0.100E+01
DAV:  11    -0.995243878913E+03    0.33381E-01   -0.19231E-02 13110   0.128E+00    0.856E+00
DAV:  12    -0.995178872168E+03    0.65007E-01   -0.75309E-02 13270   0.212E+00    0.608E+00
DAV:  13    -0.995151781712E+03    0.27090E-01   -0.39599E-02 13910   0.111E+00    0.495E+00
DAV:  14    -0.995147924841E+03    0.38569E-02   -0.39037E-03 13560   0.450E-01    0.490E+00
DAV:  15    -0.995136552969E+03    0.11372E-01   -0.59735E-03 13360   0.550E-01    0.424E+00
DAV:  16    -0.995120391389E+03    0.16162E-01   -0.92873E-03 13040   0.684E-01    0.348E+00
DAV:  17    -0.995084265108E+03    0.36126E-01   -0.53289E-02 12840   0.195E+00    0.147E+00
DAV:  18    -0.995074432529E+03    0.98326E-02   -0.56260E-02 14000   0.134E+00    0.613E-01
DAV:  19    -0.995074618495E+03   -0.18597E-03   -0.67170E-03 13610   0.561E-01    0.465E-01
DAV:  20    -0.995074781562E+03   -0.16307E-03   -0.18583E-03 12660   0.194E-01    0.406E-01
DAV:  21    -0.995074857058E+03   -0.75497E-04   -0.31280E-04 10050   0.117E-01    0.333E-01
DAV:  22    -0.995074879024E+03   -0.21966E-04   -0.54198E-05  6120   0.626E-02    0.281E-01
DAV:  23    -0.995074863664E+03    0.15361E-04   -0.92669E-05  6900   0.807E-02
   1 F= -.99507486E+03 E0= -.99507486E+03  d E =-.142986E-79

S22, as DFT relaxed it:
P-1; a 8.423, b 8.447, c 12.900, α 88.2, β 77.8, γ 80.5
K 1a 0.000 0.000 0.000
V 2i 0.306 0.021 0.159
V 2i 0.359 0.305 0.836
V 2i 0.322 0.542 0.656
V 2i 0.348 0.796 0.345
V 2i 0.965 0.356 0.158
V 2i 0.991 0.878 0.659
Ag 2i 0.655 0.345 0.999
Au 2i 0.483 0.255 0.230
Au 1f 0.500 0.000 0.500
Au 2i 0.833 0.898 0.243
Au 2i 0.828 0.434 0.770
Au 2i 0.838 0.654 0.504
O 2i 0.431 0.155 0.106
O 2i 0.536 0.338 0.359
O 2i 0.463 0.863 0.208
O 2i 0.421 0.395 0.928
O 2i 0.454 0.351 0.690
O 2i 0.362 0.850 0.465
O 2i 0.784 0.813 0.112
O 2i 0.880 0.988 0.370
O 2i 0.791 0.527 0.208
O 2i 0.728 0.086 0.934
O 2i 0.891 0.292 0.064
O 2i 0.898 0.834 0.808
O 2i 0.785 0.333 0.644
O 2i 0.885 0.534 0.892
O 2i 0.787 0.018 0.693
O 2i 0.701 0.508 0.463
O 2i 0.969 0.806 0.545
O 2i 0.869 0.303 0.303
K has 6 O at 2.58–2.75 Å; V has 5 O at 1.62–1.96 Å, not counting any longer bonds; Ag has 4 O at 2.29–2.35 Å; Au has 2 O at 1.97–2.00 Å; V–Au contacts of 2.88 Å.

The relaxation of S22 on the coarser k-mesh, printed by the script:
step   energy/eV  volume/Å³  force/(eV/Å)  pressure/GPa  cycles
   1   -996.3109    895.857        0.2399        -0.747      22
   2  -996.32603    878.035        0.2376         0.089      14
   3  -996.37895    880.881        0.1189         0.059      13
   4  -996.35187    891.829        0.1703         -0.26      14
   5    -996.402    885.995         0.081         0.045      13
   6  -996.39299     890.15        0.0763        -0.219      14
   7  -996.41342    885.948        0.0537        -0.036      12
   8  -996.41411    885.451        0.0575        -0.045      13
   9  -996.41547    884.924        0.0302        -0.017      14

VASP's OSZICAR for S22, on the final 3×3×2 k-mesh:
       N       E                     dE             d eps       ncg     rms          rms(c)
DAV:   1    -0.998652092305E+03   -0.99865E+03   -0.17432E+01 13170   0.324E+01    0.123E+01
DAV:   2    -0.999873753833E+03   -0.12217E+01   -0.10006E+01 13190   0.478E+01    0.215E+01
DAV:   3    -0.996355627225E+03    0.35181E+01   -0.29025E+00 12870   0.293E+01    0.892E+00
DAV:   4    -0.996420323561E+03   -0.64696E-01   -0.56656E-01 14000   0.470E+00    0.884E+00
DAV:   5    -0.996464102871E+03   -0.43779E-01   -0.63685E-02 13530   0.210E+00    0.794E+00
DAV:   6    -0.996953564523E+03   -0.48946E+00   -0.83621E-01 13080   0.919E+00    0.662E+00
DAV:   7    -0.996703529741E+03    0.25003E+00   -0.24238E-01 13350   0.637E+00    0.547E+00
DAV:   8    -0.996509471731E+03    0.19406E+00   -0.20472E-01 13630   0.295E+00    0.360E+00
DAV:   9    -0.996475239567E+03    0.34232E-01   -0.60648E-02 13870   0.130E+00    0.287E+00
DAV:  10    -0.996463119392E+03    0.12120E-01   -0.11678E-02 13600   0.683E-01    0.260E+00
DAV:  11    -0.996443271203E+03    0.19848E-01   -0.15106E-02 13310   0.679E-01    0.193E+00
DAV:  12    -0.996422822817E+03    0.20448E-01   -0.23176E-02 13320   0.971E-01    0.993E-01
DAV:  13    -0.996416163420E+03    0.66594E-02   -0.17739E-02 13510   0.720E-01    0.339E-01
DAV:  14    -0.996416295654E+03   -0.13223E-03   -0.26757E-03 12170   0.385E-01    0.391E-01
DAV:  15    -0.996416026091E+03    0.26956E-03   -0.90479E-04 11510   0.130E-01    0.309E-01
DAV:  16    -0.996415812747E+03    0.21334E-03   -0.25863E-04 11820   0.108E-01    0.220E-01
DAV:  17    -0.996415569727E+03    0.24302E-03   -0.57879E-04 12590   0.151E-01    0.583E-02
DAV:  18    -0.996415552417E+03    0.17310E-04   -0.40530E-04 10720   0.124E-01    0.595E-02
DAV:  19    -0.996415571840E+03   -0.19423E-04   -0.11144E-04  8120   0.679E-02    0.590E-02
DAV:  20    -0.996415563058E+03    0.87819E-05   -0.13095E-05  5640   0.403E-02
   1 F= -.99641556E+03 E0= -.99641556E+03  d E =-.315869E-31
